# A search for the easiest hydrolysis for S3: Sr5Ge2Cl2

Its self-consistent runs, the preliminary ones and those for corrections included. Energies and band edges depend on the cutoff and k-points, and different programs and functionals share no zero
| Program | Functional | Cutoff (eV) | Cell | Å³/atom | k-points | Energy (eV) | Pressure (GPa) | Largest force (eV/Å) |
| --- | --- | --- | --- | --- | --- | --- | --- | --- |
| VASP | r2scan+rvv10 (spin) | 500 | Sr1Cl2 | 28.430 | 8 | −39.74294 |  | 0.0000 |
| VASP | r2scan+rvv10 | 600 | Sr1Cl2 | 27.998 | 8 | −39.74831 | −0.010 | 0.0000 |
| VASP | r2scan+rvv10 | 600 | Sr1Cl2 | 27.998 | 16 | −39.74834 | 0.054 | 0.0000 |
| VASP | r2scan+rvv10 (spin) | 500 | Sr8Ge4 | 33.486 | 6 | −218.10864 |  | 0.0395 |
| VASP | r2scan+rvv10 | 600 | Sr8Ge4 | 33.112 | 6 | −218.11987 | −0.012 | 0.0045 |
| VASP | r2scan+rvv10 | 600 | Sr8Ge4 | 33.112 | 18 | −218.18516 | 0.043 | 0.0108 |
| VASP | r2scan+rvv10 (spin) | 500 | Sr4Cl8 | 25.865 | 9 | −159.07157 |  | 0.0276 |
| VASP | r2scan+rvv10 | 600 | Sr4Cl8 | 25.288 | 6 | −159.10204 | 0.018 | 0.0057 |
| VASP | r2scan+rvv10 | 600 | Sr4Cl8 | 25.288 | 20 | −159.10289 | 0.094 | 0.0059 |
| VASP | r2scan+rvv10 | 600 | O1H2 | 650.000 | 1 | −15.06425 | −0.002 | 0.0013 |
| VASP | r2scan+rvv10 | 600 | O1H2 | 650.000 | 1 | −15.06427 | −0.002 | 0.0012 |
| VASP | r2scan+rvv10 | 600 | Ge1H4 | 390.000 | 1 | −26.33886 | 0.009 | 0.0054 |
| VASP | r2scan+rvv10 | 600 | Ge1H4 | 390.000 | 1 | −26.33887 | −0.003 | 0.0055 |
| VASP | r2scan+rvv10 (spin) | 500 | Sr8Cl12O2 | 25.685 | 4 | −302.51468 |  | 0.0506 |
| VASP | r2scan+rvv10 | 600 | Sr8Cl12O2 | 25.116 | 4 | −302.56511 | −0.010 | 0.0026 |
| VASP | r2scan+rvv10 | 600 | Sr8Cl12O2 | 25.116 | 12 | −302.56546 | 0.066 | 0.0026 |
| VASP | r2scan+rvv10 (spin) | 500 | Sr12Ge4O4 | 25.893 | 8 | −344.16285 |  | 0.0535 |
| VASP | r2scan+rvv10 | 600 | Sr12Ge4O4 | 25.457 | 8 | −344.19364 | −0.013 | 0.0095 |
| VASP | r2scan+rvv10 | 600 | Sr12Ge4O4 | 25.457 | 12 | −344.23162 | −0.008 | 0.0106 |
